# A search under pressure: Na5SbO

DFT here is VASP in r²SCAN+rVV10.

S1 at 5 GPa, as DFT relaxed it:
Pnma; a 5.530, b 6.128, c 15.282, α 90.0, β 90.0, γ 90.0
Na 8d 0.517 0.519 0.757
Na 8d 0.300 0.502 0.925
Na 4c 0.619 0.250 0.402
Sb 4c 0.290 0.250 0.599
O 4c 0.747 0.750 0.680
Na has 4 Sb/O at 2.23–3.52 Å.

VASP's OSZICAR for S1 at 5 GPa, and the stress from its OUTCAR, to which the script adds a correction for the finite basis (the Pulay stress):
       N       E                     dE             d eps       ncg     rms          rms(c)
DAV:   1    -0.214773918226E+03   -0.21477E+03   -0.50174E+00  8085   0.131E+01    0.156E+00
DAV:   2    -0.214721231701E+03    0.52687E-01   -0.42495E-01  9555   0.592E+00    0.746E-01
DAV:   3    -0.214709695670E+03    0.11536E-01   -0.84298E-02  8730   0.158E+00    0.441E-01
DAV:   4    -0.214708042944E+03    0.16527E-02   -0.12263E-02  9615   0.101E+00    0.169E-01
DAV:   5    -0.214706186446E+03    0.18565E-02   -0.39199E-03  8745   0.425E-01    0.101E-01
DAV:   6    -0.214705595466E+03    0.59098E-03   -0.17115E-03  9510   0.246E-01    0.552E-02
DAV:   7    -0.214705369439E+03    0.22603E-03   -0.29979E-04  7590   0.910E-02    0.246E-02
DAV:   8    -0.214705327766E+03    0.41673E-04   -0.10914E-04  6030   0.675E-02    0.867E-03
DAV:   9    -0.214705307072E+03    0.20694E-04   -0.84027E-06  4185   0.282E-02    0.450E-03
DAV:  10    -0.214705297448E+03    0.96238E-05   -0.23138E-06  3510   0.323E-02    0.305E-03
DAV:  11    -0.214705300709E+03   -0.32610E-05   -0.12875E-06  3510   0.244E-02
   1 F= -.21470530E+03 E0= -.21470530E+03  d E =-.242459E-21
  in kB      49.83789    48.89811    50.74420     0.00000     0.00000     0.00000
  external pressure =       49.83 kB  Pullay stress =        0.00 kB

S2 at 5 GPa, as DFT relaxed it:
C2/m; a 15.295, b 6.118, c 5.553, α 90.0, β 91.3, γ 90.0
Na 4i 0.847 0.500 0.622
Na 8j 0.674 0.752 0.801
Na 4h 0.000 0.741 0.500
Na 4g 0.000 0.279 0.000
Sb 4i 0.848 0.000 0.722
O 4i 0.570 0.000 0.739
Na has 4 Sb/O at 2.22–3.51 Å.

VASP's OSZICAR for S2 at 5 GPa, and the stress from its OUTCAR, to which the script adds a correction for the finite basis (the Pulay stress):
       N       E                     dE             d eps       ncg     rms          rms(c)
DAV:   1    -0.107507516998E+03   -0.10751E+03   -0.28484E+00  6320   0.138E+01    0.219E+00
DAV:   2    -0.107344565127E+03    0.16295E+00   -0.37624E-01  6768   0.756E+00    0.574E-01
DAV:   3    -0.107345087222E+03   -0.52210E-03   -0.99876E-02  6624   0.186E+00    0.440E-01
DAV:   4    -0.107345715737E+03   -0.62851E-03   -0.30852E-02  6544   0.182E+00    0.388E-01
DAV:   5    -0.107341325477E+03    0.43903E-02   -0.15663E-02  6400   0.952E-01    0.872E-02
DAV:   6    -0.107341251147E+03    0.74330E-04   -0.23394E-03  6536   0.324E-01    0.606E-02
DAV:   7    -0.107341044659E+03    0.20649E-03   -0.31348E-04  5488   0.125E-01    0.131E-02
DAV:   8    -0.107340993366E+03    0.51292E-04   -0.53286E-05  4680   0.630E-02    0.588E-03
DAV:   9    -0.107340979344E+03    0.14022E-04   -0.36287E-06  2984   0.343E-02    0.524E-03
DAV:  10    -0.107340965779E+03    0.13565E-04   -0.15699E-06  2816   0.371E-02    0.371E-03
DAV:  11    -0.107340961960E+03    0.38189E-05   -0.14608E-06  2696   0.296E-02
   1 F= -.10734096E+03 E0= -.10734096E+03  d E =-.115627E-10
  in kB      50.04177    50.19923    49.29709     0.00000    -0.00000     0.01853
  external pressure =       49.85 kB  Pullay stress =        0.00 kB

S3 at 5 GPa, as DFT relaxed it:
C2/m; a 30.976, b 6.104, c 5.548, α 90.0, β 98.8, γ 90.0
Na 8j 0.913 0.748 0.715
Na 8j 0.747 0.259 0.229
Na 4h 0.000 0.258 0.500
Na 8j 0.662 0.748 0.958
Na 4g 0.000 0.278 0.000
Na 4i 0.673 0.500 0.552
Na 4i 0.924 0.500 0.302
Sb 4i 0.826 0.500 0.546
Sb 4i 0.576 0.500 0.796
O 4i 0.785 0.000 0.058
O 4i 0.535 0.000 0.295
Na has 4 Sb/O at 2.22–3.50 Å.

VASP's OSZICAR for S3 at 5 GPa, and the stress from its OUTCAR, to which the script adds a correction for the finite basis (the Pulay stress):
       N       E                     dE             d eps       ncg     rms          rms(c)
DAV:   1    -0.214828973129E+03   -0.21483E+03   -0.51276E+00  7620   0.139E+01    0.236E+00
DAV:   2    -0.214630700558E+03    0.19827E+00   -0.51127E-01  9150   0.724E+00    0.782E-01
DAV:   3    -0.214623083880E+03    0.76167E-02   -0.14569E-01  8235   0.179E+00    0.577E-01
DAV:   4    -0.214631697199E+03   -0.86133E-02   -0.87796E-02  8880   0.214E+00    0.701E-01
DAV:   5    -0.214617057574E+03    0.14640E-01   -0.32519E-02  8205   0.101E+00    0.914E-02
DAV:   6    -0.214617543078E+03   -0.48550E-03   -0.11405E-02  8700   0.384E-01    0.114E-01
DAV:   7    -0.214617033280E+03    0.50980E-03   -0.45740E-04  7560   0.141E-01    0.593E-02
DAV:   8    -0.214616851486E+03    0.18179E-03   -0.28075E-04  6375   0.903E-02    0.740E-03
DAV:   9    -0.214616752563E+03    0.98923E-04   -0.22976E-05  5175   0.320E-02    0.354E-03
DAV:  10    -0.214616705813E+03    0.46750E-04   -0.43511E-06  3315   0.363E-02    0.528E-03
DAV:  11    -0.214616702169E+03    0.36440E-05   -0.19802E-06  3315   0.304E-02
   1 F= -.21461670E+03 E0= -.21461670E+03  d E =-.120836E-18
  in kB      50.87456    48.66085    50.19786    -0.00000     0.00000    -0.03629
  external pressure =       49.91 kB  Pullay stress =        0.00 kB

Na3Sb at 5 GPa, as DFT relaxed it:
Fm-3m; a 7.062, b 7.062, c 7.062, α 90.0, β 90.0, γ 90.0
Na 8c 0.250 0.750 0.750
Na 4b 0.500 0.000 0.000
Sb 4a 0.000 0.000 0.000
Na has 4 or 6 Sb at 3.06–3.53 Å.

VASP's OSZICAR for Na3Sb at 5 GPa, and the stress from its OUTCAR, to which the script adds a correction for the finite basis (the Pulay stress):
       N       E                     dE             d eps       ncg     rms          rms(c)
DAV:   1    -0.372039649572E+02   -0.37204E+02   -0.94307E-01  1392   0.134E+01    0.538E-01
DAV:   2    -0.371990041952E+02    0.49608E-02   -0.60817E-02  1624   0.415E+00    0.262E-01
DAV:   3    -0.371977177495E+02    0.12864E-02   -0.11221E-02  1512   0.144E+00    0.822E-02
DAV:   4    -0.371976825382E+02    0.35211E-04   -0.74432E-04  1424   0.736E-01    0.443E-02
DAV:   5    -0.371975741280E+02    0.10841E-03   -0.24348E-04  1632   0.223E-01    0.192E-02
DAV:   6    -0.371975890945E+02   -0.14967E-04   -0.28256E-05  1552   0.870E-02    0.706E-03
DAV:   7    -0.371975840088E+02    0.50857E-05   -0.42530E-06  1112   0.333E-02    0.300E-03
DAV:   8    -0.371975895826E+02   -0.55738E-05   -0.28645E-07   736   0.721E-03    0.548E-04
DAV:   9    -0.371975882561E+02    0.13265E-05   -0.61072E-08   728   0.877E-03    0.140E-04
DAV:  10    -0.371975884675E+02   -0.21141E-06   -0.51793E-08   696   0.677E-03
   1 F= -.37197588E+02 E0= -.37197588E+02  d E =-.906494E-28
  in kB      49.72872    49.72872    49.72872     0.00000    -0.00000    -0.00000
  external pressure =       49.73 kB  Pullay stress =        0.00 kB

Na2O at 5 GPa, as DFT relaxed it:
Fm-3m; a 5.330, b 5.330, c 5.330, α 90.0, β 90.0, γ 90.0
Na 8c 0.250 0.250 0.750
O 4b 0.500 0.000 0.000
Na has 4 O at 2.31 Å.

VASP's OSZICAR for Na2O at 5 GPa, and the stress from its OUTCAR, to which the script adds a correction for the finite basis (the Pulay stress):
       N       E                     dE             d eps       ncg     rms          rms(c)
DAV:   1    -0.165332412233E+02   -0.16533E+02   -0.92591E-01  2512   0.517E+00    0.967E-01
DAV:   2    -0.165063246969E+02    0.26917E-01   -0.18109E-01  2272   0.202E+00    0.415E-01
DAV:   3    -0.165043927318E+02    0.19320E-02   -0.51077E-03  2528   0.577E-01    0.191E-01
DAV:   4    -0.165034983011E+02    0.89443E-03   -0.14672E-03  2368   0.387E-01    0.217E-02
DAV:   5    -0.165034466351E+02    0.51666E-04   -0.11999E-04  2608   0.106E-01    0.127E-02
DAV:   6    -0.165034102113E+02    0.36424E-04   -0.18747E-05  2208   0.336E-02    0.621E-03
DAV:   7    -0.165034108612E+02   -0.64994E-06   -0.13652E-06  2608   0.842E-03
   1 F= -.16503411E+02 E0= -.16503411E+02  d E =-.154109E-45
  in kB      50.27286    50.27286    50.27286    -0.00000    -0.00000     0.00000
  external pressure =       50.27 kB  Pullay stress =        0.00 kB
